# Excerpts of the DFT runs: Zn4HI7

Calculated with VASP (r²SCAN+rVV10).

The nominal charges in Zn4HI7 are Zn +2, H -1 and I -1.

VASP, the last line of OSZICAR for every state that had DFT:
polymorph S7, state S7, 24 atoms: 1 F= -.42918797E+03 E0= -.42918797E+03  d E =-.382103E-21
    E0 / atoms = -429.18797 / 24 = -17.88283 eV
polymorph S3, state S3, 24 atoms: 1 F= -.42918718E+03 E0= -.42918718E+03  d E =-.384485E-12
    E0 / atoms = -429.18718 / 24 = -17.88280 eV
polymorph S1, state S1, 24 atoms: 1 F= -.42918561E+03 E0= -.42918561E+03  d E =-.383534E-17
    E0 / atoms = -429.18561 / 24 = -17.88273 eV
polymorph S5, state S5, 24 atoms: 1 F= -.42918172E+03 E0= -.42918172E+03  d E =-.380752E-16
    E0 / atoms = -429.18172 / 24 = -17.88257 eV
polymorph S6, state S6, 24 atoms: 1 F= -.42918006E+03 E0= -.42918006E+03  d E =-.244085E-20
    E0 / atoms = -429.18006 / 24 = -17.88250 eV
polymorph S11, state S11, 24 atoms: 1 F= -.42917224E+03 E0= -.42917224E+03  d E =-.180554E-21
    E0 / atoms = -429.17224 / 24 = -17.88218 eV
polymorph S8, state S8, 48 atoms: 1 F= -.85834410E+03 E0= -.85834410E+03  d E =-.313540E-19
    E0 / atoms = -858.34410 / 48 = -17.88217 eV
polymorph S2, state S2, 24 atoms: 1 F= -.42917098E+03 E0= -.42917098E+03  d E =-.331169E-13
    E0 / atoms = -429.17098 / 24 = -17.88212 eV
polymorph S4, state S4, 24 atoms: 1 F= -.42917049E+03 E0= -.42917049E+03  d E =-.135744E-15
    E0 / atoms = -429.17049 / 24 = -17.88210 eV
polymorph S12, state S12, 24 atoms: 1 F= -.42916975E+03 E0= -.42916975E+03  d E =-.382585E-14
    E0 / atoms = -429.16975 / 24 = -17.88207 eV
polymorph S14, state S14, 24 atoms: 1 F= -.42916571E+03 E0= -.42916571E+03  d E =-.270779E-13
    E0 / atoms = -429.16571 / 24 = -17.88190 eV
polymorph S24, state S24, 24 atoms: 1 F= -.42914470E+03 E0= -.42914470E+03  d E =-.768275E-14
    E0 / atoms = -429.14470 / 24 = -17.88103 eV
polymorph S25, state S25, 24 atoms: 1 F= -.42910690E+03 E0= -.42910690E+03  d E =-.257355E-12
    E0 / atoms = -429.10690 / 24 = -17.87945 eV
polymorph S56, state S56, 24 atoms: 1 F= -.42907370E+03 E0= -.42907370E+03  d E =-.182574E-15
    E0 / atoms = -429.07370 / 24 = -17.87807 eV
polymorph S64, state S64, 24 atoms: 1 F= -.42905331E+03 E0= -.42905331E+03  d E =-.774940E-16
    E0 / atoms = -429.05331 / 24 = -17.87722 eV
polymorph S178, state S178, 24 atoms: 1 F= -.42899496E+03 E0= -.42899496E+03  d E =-.893100E-14
    E0 / atoms = -428.99496 / 24 = -17.87479 eV
polymorph S311, state S311, 24 atoms: 1 F= -.42887714E+03 E0= -.42887714E+03  d E =-.139192E-11
    E0 / atoms = -428.87714 / 24 = -17.86988 eV
polymorph S676, state S676, 24 atoms: 1 F= -.42885957E+03 E0= -.42885957E+03  d E =-.775919E-16
    E0 / atoms = -428.85957 / 24 = -17.86915 eV
polymorph S447, state S447, 24 atoms: 1 F= -.42881478E+03 E0= -.42881478E+03  d E =-.716471E-16
    E0 / atoms = -428.81478 / 24 = -17.86728 eV
polymorph S1074, state S1074, 24 atoms: 1 F= -.42872932E+03 E0= -.42872932E+03  d E =-.202763E-16
    E0 / atoms = -428.72932 / 24 = -17.86372 eV
polymorph S1261, state S1261, 24 atoms: 1 F= -.42865914E+03 E0= -.42865914E+03  d E =-.978071E-18
    E0 / atoms = -428.65914 / 24 = -17.86080 eV

VASP's OSZICAR for state S24:
       N       E                     dE             d eps       ncg     rms          rms(c)
DAV:   1    -0.429255553469E+03   -0.42926E+03   -0.54512E+00  4200   0.186E+01    0.450E+00
DAV:   2    -0.429138100272E+03    0.11745E+00   -0.98669E-01  4215   0.186E+01    0.277E+00
DAV:   3    -0.429145507955E+03   -0.74077E-02   -0.74588E-02  4545   0.673E+00    0.110E+00
DAV:   4    -0.429144632513E+03    0.87544E-03   -0.18555E-02  4260   0.380E+00    0.112E-01
DAV:   5    -0.429144609706E+03    0.22808E-04   -0.36011E-03  4440   0.127E+00    0.143E-01
DAV:   6    -0.429144674073E+03   -0.64367E-04   -0.61818E-04  4320   0.234E-01    0.150E-01
DAV:   7    -0.429144706072E+03   -0.31999E-04   -0.78829E-05  2655   0.273E-01    0.125E-01
DAV:   8    -0.429144815406E+03   -0.10933E-03   -0.46613E-04  4425   0.553E-01    0.128E-01
DAV:   9    -0.429144722598E+03    0.92808E-04   -0.23707E-04  4395   0.350E-01    0.747E-02
DAV:  10    -0.429144731477E+03   -0.88787E-05   -0.15609E-05  2535   0.439E-02    0.800E-02
DAV:  11    -0.429144722470E+03    0.90067E-05   -0.53024E-06  1800   0.535E-02    0.755E-02
DAV:  12    -0.429144691616E+03    0.30855E-04   -0.86191E-05  3270   0.226E-01    0.305E-02
DAV:  13    -0.429144696698E+03   -0.50823E-05   -0.62593E-05  3270   0.956E-02
   1 F= -.42914470E+03 E0= -.42914470E+03  d E =-.768275E-14

VASP's OUTCAR for state S24, positions and forces, with the atoms in the order H H Zn Zn Zn Zn Zn Zn Zn Zn I I I I I I I I I I I I I I:
 POSITION                                       TOTAL-FORCE (eV/Angst)
 -----------------------------------------------------------------------------------
      4.45528      2.83987      3.23728         0.001108     -0.000737     -0.000218
      1.59591      4.78891      9.73858        -0.001108      0.000737      0.000218
      5.47070      3.24043      4.48182         0.002866     -0.003737     -0.000419
      4.29724      1.76068      1.99178         0.004005     -0.001764      0.002388
      1.76603      0.22996      8.51109         0.003230     -0.003618     -0.001546
     -0.02215      1.96067      2.00974        -0.003922      0.002106     -0.001533
      4.28515      7.39882      4.46477        -0.003230      0.003618      0.001546
      1.75394      5.86810     10.98408        -0.004005      0.001764     -0.002388
      6.07333      5.66811     10.96611         0.003922     -0.002106      0.001533
      0.58049      4.38835      8.49403        -0.002866      0.003737      0.000419
      0.36251      6.35741      6.76633         0.005814     -0.000833      0.009289
      2.14857      2.37178      0.61155        -0.001390     -0.008853     -0.004794
      7.74349     -0.07971      9.73984        -0.012316      0.009693     -0.000103
     -0.21317      5.62959     12.71077         0.002439     -0.005357     -0.009336
      6.43291      3.69482      9.29980         0.006428     -0.005911      0.005587
      1.66554      2.43641      7.11264        -0.008468     -0.003709     -0.004510
      6.26435      1.99919      0.26508        -0.002439      0.005357      0.009336
      3.76868      0.32887     10.17726         0.007197     -0.004763     -0.005073
      5.68868      1.27137      6.20952        -0.005814      0.000833     -0.009289
      3.90261      5.25700     12.36431         0.001390      0.008853      0.004794
     -0.38173      3.93396      3.67606        -0.006428      0.005911     -0.005587
      2.28251      7.29991      2.79859        -0.007197      0.004763      0.005073
     -1.69231      7.70849      3.23602         0.012316     -0.009693      0.000103
      4.38564      5.19237      5.86321         0.008468      0.003709      0.004510
 -----------------------------------------------------------------------------------
    total drift:                               -0.000000      0.000000     -0.000000
